# A swap for F1-3: KTl2Zn12Ag6Au3F36

Its self-consistent runs, the preliminary ones and those for corrections included. Energies and band edges depend on the cutoff and k-points, and different programs and functionals share no zero. A gap that is reported also takes in k-points off these meshes
| Program | Functional | Cutoff (eV) | Cell | Å³/atom | k-points | Energy (eV) | Band edges on its mesh (eV) | Pressure (GPa) | Largest force (eV/Å) |
| --- | --- | --- | --- | --- | --- | --- | --- | --- | --- |
| Our DFT code | r2scan+rvv10 | 500 | K1Tl2Ag6Zn12Au3F36 | 12.871 | 10 | −178600.01941 | 7.5596 8.9663 | −0.326 | 0.0640 |
| Our DFT code | r2scan+rvv10 | 500 | K1Tl2Ag6Zn12Au3F36 | 12.839 | 10 | −178600.02853 | 7.6280 9.0191 | 0.006 | 0.0059 |
| Our DFT code | r2scan+rvv10 | 500 | K1Tl2Ag6Zn12Au3F36 | 12.839 | 31 | −178600.02876 | 7.7699 9.0191 | 0.006 | 0.0059 |
| Our DFT code | r2scan+rvv10 | 500 | Ag12K2Tl4Zn24Au6F72 | 12.839 | 3 | −357200.05543 | 7.7779 9.0176 | 0.008 | 0.0057 |
| Our DFT code | r2scan+rvv10 (spin) | 500 | Ag12K2Tl4Zn24Au6F72 | 12.839 | 3 | −357200.05543 | 7.7779 9.0176 | 0.007 | 0.0057 |
| Our DFT code | r2scan+rvv10 | 500 | K2Tl4Ag12Zn24Au6F72 | 12.839 | 3 | −357200.05263 | 7.7735 9.0047 | 0.006 | 0.0149 |
| Our DFT code | r2scan+rvv10 (spin) | 500 | K2Tl4Ag12Zn24Au6F72 | 12.839 | 3 | −357200.05263 | 7.7735 9.0047 | 0.006 | 0.0149 |
| Our DFT code | r2scan+rvv10 (spin) | 500 | K2Tl4Ag12Zn24Au6F72 | 12.839 | 3 | −357200.05263 | 7.7736 9.0047 | 0.006 | 0.0149 |
| Our DFT code | r2scan+rvv10 | 500 | K2Ag12Tl4Zn24Au6F72 | 12.839 | 3 | −357200.04845 | 7.7708 9.0008 | −0.003 | 0.0126 |
| Our DFT code | r2scan+rvv10 (spin) | 500 | K2Ag12Tl4Zn24Au6F72 | 12.839 | 3 | −357200.04845 | 7.7708 9.0008 | −0.003 | 0.0126 |
| Our DFT code | r2scan+rvv10 | 500 | K1Tl2Ag6Zn12Au3F36 | 12.839 | 14 | −178600.02850 | 7.6295 9.0191 | 0.006 | 0.0059 |
| Our DFT code | r2scan+rvv10 | 500 | K1Tl2Ag6Zn12Au3F36 | 12.839 | 10 | −178600.02853 | 7.6280 9.0191 |  |  |
| Our DFT code | r2scan+rvv10 | 500 | K1Tl2Ag6Zn12Au3F36 | 12.839 | 6 | −178600.02857 | 7.7758 9.0191 | 0.005 | 0.0060 |
| Our DFT code | r2scan+rvv10 | 500 | Ag12K2Tl4Zn24Au6F72 | 12.839 | 7 | −357200.05529 | 7.6316 9.0176 | 0.008 | 0.0057 |
| Our DFT code | r2scan+rvv10 | 500 | K2Tl4Ag12Zn24Au6F72 | 12.839 | 7 | −357200.05256 | 7.6272 9.0047 | 0.007 | 0.0149 |
| Our DFT code | r2scan+rvv10 | 500 | K2Ag12Tl4Zn24Au6F72 | 12.839 | 7 | −357200.04840 | 7.6245 9.0008 | −0.003 | 0.0126 |
| Our DFT code | r2scan+rvv10 | 500 | K2Tl4Ag12Zn24Au6F72 | 12.839 | 3 | −357200.05704 | 7.7741 9.0183 | 0.003 | 0.0101 |
| Our DFT code | r2scan+rvv10 | 500 | K2Tl4Ag12Zn24Au6F72 | 12.839 | 3 | −357197.90121 | 7.7481 8.9835 | 0.332 | 0.0144 |
| Our DFT code | r2scan+rvv10 (spin) | 500 | K2Tl4Ag12Zn24Au6F72 | 12.839 | 3 | −357197.90121 | 7.7481 8.9836 | 0.332 | 0.0144 |
| Our DFT code | r2scan+rvv10 | 500 | Zn24K2Tl4Ag12Au6F72 | 12.839 | 3 | −357197.38581 | 7.8202 8.9117 | 0.619 | 0.0224 |
| Our DFT code | r2scan+rvv10 (spin) | 500 | Zn24K2Tl4Ag12Au6F72 | 12.839 | 3 | −357197.38581 | 7.8202 8.9117 | 0.619 | 0.0224 |
| Our DFT code | r2scan+rvv10 | 500 | Zn24K2Tl4Ag12Au6F72 | 12.839 | 3 | −357197.30825 | 7.8498 8.9140 | 0.762 | 0.0134 |
| Our DFT code | r2scan+rvv10 (spin) | 500 | Zn24K2Tl4Ag12Au6F72 | 12.839 | 3 | −357197.30825 | 7.8498 8.9140 | 0.762 | 0.0133 |
| Our DFT code | r2scan+rvv10 (spin) | 500 | Zn24K2Tl4Ag12Au6F72 | 12.839 | 3 | −357197.30825 | 7.8499 8.9140 | 0.762 | 0.0134 |
| Our DFT code | r2scan+rvv10 | 500 | K2Tl4Ag12Zn24Au6F72 | 12.839 | 7 | −357197.90103 | 7.6151 8.9835 | 0.333 | 0.0144 |
| Our DFT code | r2scan+rvv10 | 500 | K2Tl4Ag12Zn24Au6F72 | 12.839 | 3 | −357200.05884 | 7.7741 9.0222 | 0.013 | 0.0061 |
| Our DFT code | r2scan+rvv10 | 500 | K2Tl4Ag12Zn24Au6F72 | 12.839 | 7 | −357200.05870 | 7.6278 9.0222 | 0.013 | 0.0062 |
